# A search for the first reaction for S6: PtPb3Cl10

Its self-consistent runs, the preliminary ones and those for corrections included. Energies and band edges depend on the cutoff and k-points, and different programs and functionals share no zero
| Program | Functional | Cutoff (eV) | Cell | Å³/atom | k-points | Energy (eV) | Pressure (GPa) | Largest force (eV/Å) |
| --- | --- | --- | --- | --- | --- | --- | --- | --- |
| VASP | r2scan+rvv10 (spin) | 500 | Pb4Cl8 | 26.888 | 8 | −285.51118 |  | 0.0285 |
| VASP | r2scan+rvv10 | 600 | Pb4Cl8 | 25.829 | 6 | −285.58023 | −0.005 | 0.0029 |
| VASP | r2scan+rvv10 | 600 | Pb4Cl8 | 25.829 | 18 | −285.58314 | 0.064 | 0.0036 |
| VASP | r2scan+rvv10 (spin) | 500 | Pt2Pb2Cl12 | 25.897 | 7 | −297.76150 |  | 0.0985 |
| VASP | r2scan+rvv10 | 600 | Pt2Pb2Cl12 | 25.038 | 5 | −297.96430 | 0.009 | 0.0090 |
| VASP | r2scan+rvv10 | 600 | Pt2Pb2Cl12 | 25.010 | 5 | −297.96437 | 0.005 | 0.0007 |
| VASP | r2scan+rvv10 | 600 | Pt2Pb2Cl12 | 25.010 | 24 | −297.96611 | 0.079 | 0.0021 |
| VASP | r2scan+rvv10 | 600 | O1H2 | 650.000 | 1 | −15.06425 | −0.002 | 0.0013 |
| VASP | r2scan+rvv10 | 600 | O1H2 | 650.000 | 1 | −15.06427 | −0.002 | 0.0012 |
| VASP | r2scan+rvv10 (spin) | 500 | H24O12 | 7.553 | 6 | −189.25167 |  | 0.1471 |
| VASP | r2scan+rvv10 | 600 | H24O12 | 7.623 | 6 | −189.36414 | 0.038 | 0.0126 |
| VASP | r2scan+rvv10 | 600 | H24O12 | 7.623 | 16 | −189.36346 | −0.243 | 0.0133 |
| VASP | r2scan+rvv10 (spin) | 500 | H24O12 | 7.799 | 6 | −189.14530 |  | 0.1302 |
| VASP | r2scan+rvv10 | 600 | H24O12 | 7.701 | 6 | −189.29033 | 0.054 | 0.0072 |
| VASP | r2scan+rvv10 | 600 | H24O12 | 7.701 | 18 | −189.29000 | −0.189 | 0.0077 |
| VASP | r2scan+rvv10 (spin) | 500 | H8O4 | 6.227 | 12 | −63.04217 |  | 0.1829 |
| VASP | r2scan+rvv10 | 600 | H8O4 | 6.065 | 12 | −63.09342 | 0.128 | 0.0228 |
| VASP | r2scan+rvv10 | 600 | H8O4 | 6.065 | 40 | −63.09322 | −0.156 | 0.0229 |
| VASP | r2scan+rvv10 (spin) | 500 | Pt4H32Cl16O16 | 14.309 | 4 | −561.98091 |  | 0.4509 |
| VASP | r2scan+rvv10 | 600 | Pt4H32Cl16O16 | 12.558 | 4 | −562.94300 | −0.035 | 0.0369 |
| VASP | r2scan+rvv10 | 600 | Pt4H32Cl16O16 | 12.558 | 11 | −562.94500 | −0.063 | 0.0365 |
| VASP | r2scan+rvv10 (spin) | 500 | H36Cl4O16 | 9.256 | 7 | −295.99310 |  | 0.1436 |
| VASP | r2scan+rvv10 | 600 | H36Cl4O16 | 8.584 | 6 | −296.27504 | 0.009 | 0.0361 |
| VASP | r2scan+rvv10 | 600 | H36Cl4O16 | 8.584 | 26 | −296.27574 | −0.096 | 0.0348 |
| VASP | r2scan+rvv10 (spin) | 500 | Pt4H24Cl12O14 | 13.777 | 4 | −485.88953 |  | 0.2763 |
| VASP | r2scan+rvv10 | 600 | Pt4H24Cl12O14 | 12.809 | 4 | −486.22704 | 0.075 | 0.0321 |
| VASP | r2scan+rvv10 | 600 | Pt4H24Cl12O14 | 12.809 | 12 | −486.22739 | 0.053 | 0.0315 |
